# Excerpts of the magnetic runs: K2CrPdO5

The nominal charges in K2CrPdO5 are K +1, Cr +6, Pd +2 and O -2.

Starting structure, polymorph S1, as r²SCAN+rVV10 relaxed it
atoms  volume (Å³ an atom)
36     16.761

Our DFT code, linear response in r²SCAN+U, polymorph S1, in a first state, with U in = Pd 4.0 eV, cell repeated 2×1×1
Crystal: 72 atoms, lattice volume = 1206.784 Å³
Pd (atom 32 and its equivalents): n₀ = 8.8394, χ₀ = -0.1581 eV⁻¹, χ = -0.0957 eV⁻¹, U = 4.132 eV
Pd (atom 34 and its equivalents): n₀ = 8.7726, χ₀ = -0.1574 eV⁻¹, χ = -0.0942 eV⁻¹, U = 4.266 eV

U by element, polymorph S1. The U used comes from the state before the last search, as the mean over that element's sites, and the last column is how far it moves when recalculated in that search's lowest state
element  U used (eV)  from             change (eV)
Pd       4.2          linear response  no usable value

Occupation-matrix control in r²SCAN+U, polymorph S1, Pd with 8 electrons: 12 of 12 starts converged, and the lowest 12 end within 1 meV an ion of each other
above lowest (eV an ion)  gap (eV)  moments (μB)
0.0000                    1.75      Pd |m| 0.00 to 0.00

Our DFT code, U-ramping in r²SCAN+U, polymorph S1 (some columns)
ramp step   1: up U = 0.0000 eV  F+E_penalty+E_count = -65194.54173696 eV  (n_scf = 23, accepted)
ramp step   2: up U = 0.2500 eV  F+E_penalty+E_count = -65194.18719583 eV  (n_scf = 12, accepted)
ramp step   3: up U = 0.5000 eV  F+E_penalty+E_count = -65193.83547963 eV  (n_scf = 12, accepted)
ramp step   4: up U = 1.0000 eV  F+E_penalty+E_count = -65193.14012005 eV  (n_scf = 13, accepted)
ramp step   5: up U = 1.5000 eV  F+E_penalty+E_count = -65192.45489279 eV  (n_scf = 13, accepted)
ramp step   6: up U = 2.2500 eV  F+E_penalty+E_count = -65191.44452245 eV  (n_scf = 13, accepted)
ramp step   7: up U = 3.0000 eV  F+E_penalty+E_count = -65190.45323102 eV  (n_scf = 13, accepted)
ramp step   8: up U = 3.7500 eV  F+E_penalty+E_count = -65189.47913368 eV  (n_scf = 13, accepted)
ramp step   9: up U = 4.2000 eV  F+E_penalty+E_count = -65188.90223177 eV  (n_scf = 12, accepted)

The routes to the ground state at that U, polymorph S1. Each is named for its start, which the run is free to leave. The fillings tried have the nominal charge's count of electrons, or one within an electron of it. Where none of them beat the state that the search began with, an element's lowest filling is that state's
route                          E (eV)        gap (eV)  moments (μB)
lowest of all                  -65188.90223  1.746     Pd -0.00,-0.00,-0.00,-0.00
each element's lowest filling  -65188.90223  1.746     Pd +0.00,+0.00,+0.00,+0.00
Our code's search              -65188.90223  1.746     Pd +0.00,+0.00,+0.00,+0.00
U-ramping                      -65188.90223  1.746     Pd -0.00,-0.00,-0.00,-0.00

Starting structure, polymorph S10, as r²SCAN+rVV10 relaxed it
atoms  volume (Å³ an atom)
36     16.975

Our DFT code, linear response in r²SCAN+U, polymorph S10, in a first state, with U in = Pd 4.0 eV, cell repeated 2×1×1
Crystal: 72 atoms, lattice volume = 1222.222 Å³
Pd (atom 32 and its equivalents): n₀ = 8.8259, χ₀ = -0.1560 eV⁻¹, χ = -0.0953 eV⁻¹, U = 4.092 eV
Pd (atom 33 and its equivalents): n₀ = 8.8594, χ₀ = -0.1585 eV⁻¹, χ = -0.0953 eV⁻¹, U = 4.185 eV
Pd (atom 34 and its equivalents): n₀ = 8.7669, χ₀ = -0.1567 eV⁻¹, χ = -0.0940 eV⁻¹, U = 4.255 eV
Pd (atom 35 and its equivalents): n₀ = 8.7725, χ₀ = -0.1570 eV⁻¹, χ = -0.0939 eV⁻¹, U = 4.278 eV

U by element, polymorph S10. The U used comes from the state before the last search, as the mean over that element's sites, and the last column is how far it moves when recalculated in that search's lowest state
element  U used (eV)  from             change (eV)
Pd       4.2          linear response  no usable value

Occupation-matrix control in r²SCAN+U, polymorph S10, Pd with 8 electrons: 12 of 12 starts converged, and the lowest 12 end within 1 meV an ion of each other
above lowest (eV an ion)  gap (eV)  moments (μB)
0.0000                    1.47      Pd |m| 0.00 to 0.00

Our DFT code, U-ramping in r²SCAN+U, polymorph S10 (some columns)
ramp step   1: up U = 0.0000 eV  F+E_penalty+E_count = -65194.36887058 eV  (n_scf = 24, accepted)
ramp step   2: up U = 0.2500 eV  F+E_penalty+E_count = -65194.01272335 eV  (n_scf = 12, accepted)
ramp step   3: up U = 0.5000 eV  F+E_penalty+E_count = -65193.65940052 eV  (n_scf = 12, accepted)
ramp step   4: up U = 1.0000 eV  F+E_penalty+E_count = -65192.96083516 eV  (n_scf = 14, accepted)
ramp step   5: up U = 1.5000 eV  F+E_penalty+E_count = -65192.27242590 eV  (n_scf = 13, accepted)
ramp step   6: up U = 2.2500 eV  F+E_penalty+E_count = -65191.25735763 eV  (n_scf = 14, accepted)
ramp step   7: up U = 3.0000 eV  F+E_penalty+E_count = -65190.26149019 eV  (n_scf = 14, accepted)
ramp step   8: up U = 3.7500 eV  F+E_penalty+E_count = -65189.28296326 eV  (n_scf = 14, accepted)
ramp step   9: up U = 4.2000 eV  F+E_penalty+E_count = -65188.70348013 eV  (n_scf = 12, accepted)

The routes to the ground state at that U, polymorph S10. Each is named for its start, which the run is free to leave. The fillings tried have the nominal charge's count of electrons, or one within an electron of it. Where none of them beat the state that the search began with, an element's lowest filling is that state's
route                          E (eV)        gap (eV)  moments (μB)
lowest of all                  -65188.70348  1.466     Pd +0.00,+0.00,-0.00,-0.00
each element's lowest filling  -65188.70348  1.466     Pd +0.00,+0.00,+0.00,+0.00
Our code's search              -65188.70348  1.466     Pd +0.00,+0.00,+0.00,+0.00
U-ramping                      -65188.70348  1.466     Pd +0.00,+0.00,-0.00,-0.00

Starting structure, polymorph S2, as r²SCAN+rVV10 relaxed it
atoms  volume (Å³ an atom)
36     16.739

Our DFT code, linear response in r²SCAN+U, polymorph S2, in a first state, with U in = Pd 4.0 eV, cell repeated 2×1×1
Crystal: 72 atoms, lattice volume = 1205.192 Å³
Pd (atom 32 and its equivalents): n₀ = 8.8234, χ₀ = -0.1564 eV⁻¹, χ = -0.0954 eV⁻¹, U = 4.086 eV
Pd (atom 33 and its equivalents): n₀ = 8.8597, χ₀ = -0.1584 eV⁻¹, χ = -0.0952 eV⁻¹, U = 4.193 eV
Pd (atom 34 and its equivalents): n₀ = 8.7683, χ₀ = -0.1566 eV⁻¹, χ = -0.0939 eV⁻¹, U = 4.262 eV

U by element, polymorph S2. The U used comes from the state before the last search, as the mean over that element's sites, and the last column is how far it moves when recalculated in that search's lowest state
element  U used (eV)  from             change (eV)
Pd       4.2          linear response  no usable value

Occupation-matrix control in r²SCAN+U, polymorph S2, Pd with 8 electrons: 12 of 12 starts converged, and the lowest 12 end within 1 meV an ion of each other
above lowest (eV an ion)  gap (eV)  moments (μB)
0.0000                    1.65      Pd |m| 0.00 to 0.00

Our DFT code, U-ramping in r²SCAN+U, polymorph S2 (some columns)
ramp step   1: up U = 0.0000 eV  F+E_penalty+E_count = -65194.49287693 eV  (n_scf = 23, accepted)
ramp step   2: up U = 0.2500 eV  F+E_penalty+E_count = -65194.13748867 eV  (n_scf = 12, accepted)
ramp step   3: up U = 0.5000 eV  F+E_penalty+E_count = -65193.78494276 eV  (n_scf = 12, accepted)
ramp step   4: up U = 1.0000 eV  F+E_penalty+E_count = -65193.08797718 eV  (n_scf = 13, accepted)
ramp step   5: up U = 1.5000 eV  F+E_penalty+E_count = -65192.40121601 eV  (n_scf = 13, accepted)
ramp step   6: up U = 2.2500 eV  F+E_penalty+E_count = -65191.38867931 eV  (n_scf = 13, accepted)
ramp step   7: up U = 3.0000 eV  F+E_penalty+E_count = -65190.39537875 eV  (n_scf = 13, accepted)
ramp step   8: up U = 3.7500 eV  F+E_penalty+E_count = -65189.41942227 eV  (n_scf = 13, accepted)
ramp step   9: up U = 4.2000 eV  F+E_penalty+E_count = -65188.84147334 eV  (n_scf = 12, accepted)

The routes to the ground state at that U, polymorph S2. Each is named for its start, which the run is free to leave. The fillings tried have the nominal charge's count of electrons, or one within an electron of it. Where none of them beat the state that the search began with, an element's lowest filling is that state's
route                          E (eV)        gap (eV)  moments (μB)
lowest of all                  -65188.84147  1.651     Pd -0.00,+0.00,-0.00,-0.00
each element's lowest filling  -65188.84147  1.651     Pd +0.00,-0.00,-0.00,-0.00
Our code's search              -65188.84147  1.651     Pd +0.00,+0.00,+0.00,+0.00
U-ramping                      -65188.84147  1.651     Pd -0.00,+0.00,-0.00,-0.00

Starting structure, polymorph S24, as r²SCAN+rVV10 relaxed it
atoms  volume (Å³ an atom)
36     17.927

Our DFT code, linear response in r²SCAN+U, polymorph S24, in a first state, with U in = Pd 4.0 eV, cell repeated 2×1×1
Crystal: 72 atoms, lattice volume = 1290.763 Å³
Pd (atom 32 and its equivalents): n₀ = 8.8343, χ₀ = -0.1578 eV⁻¹, χ = -0.0958 eV⁻¹, U = 4.101 eV
Pd (atom 33 and its equivalents): n₀ = 8.8343, χ₀ = -0.1578 eV⁻¹, χ = -0.0958 eV⁻¹, U = 4.101 eV
Pd (atom 34 and its equivalents): n₀ = 8.7490, χ₀ = -0.1570 eV⁻¹, χ = -0.0946 eV⁻¹, U = 4.201 eV
Pd (atom 35 and its equivalents): n₀ = 8.7490, χ₀ = -0.1574 eV⁻¹, χ = -0.0948 eV⁻¹, U = 4.199 eV

U by element, polymorph S24. The U used comes from the state before the last search, as the mean over that element's sites, and the last column is how far it moves when recalculated in that search's lowest state
element  U used (eV)  from             change (eV)
Pd       4.15         linear response  no usable value

Occupation-matrix control in r²SCAN+U, polymorph S24, Pd with 8 electrons: 12 of 12 starts converged, and the lowest 12 end within 1 meV an ion of each other
above lowest (eV an ion)  gap (eV)  moments (μB)
0.0000                    1.81      Pd |m| 0.00 to 0.00

Our DFT code, U-ramping in r²SCAN+U, polymorph S24 (some columns)
ramp step   1: up U = 0.0000 eV  F+E_penalty+E_count = -65194.27883447 eV  (n_scf = 24, accepted)
ramp step   2: up U = 0.2500 eV  F+E_penalty+E_count = -65193.92174111 eV  (n_scf = 12, accepted)
ramp step   3: up U = 0.5000 eV  F+E_penalty+E_count = -65193.56764988 eV  (n_scf = 12, accepted)
ramp step   4: up U = 1.0000 eV  F+E_penalty+E_count = -65192.86804479 eV  (n_scf = 14, accepted)
ramp step   5: up U = 1.5000 eV  F+E_penalty+E_count = -65192.17919910 eV  (n_scf = 13, accepted)
ramp step   6: up U = 2.2500 eV  F+E_penalty+E_count = -65191.16445864 eV  (n_scf = 14, accepted)
ramp step   7: up U = 3.0000 eV  F+E_penalty+E_count = -65190.16991190 eV  (n_scf = 14, accepted)
ramp step   8: up U = 3.7500 eV  F+E_penalty+E_count = -65189.19351548 eV  (n_scf = 14, accepted)
ramp step   9: up U = 4.1500 eV  F+E_penalty+E_count = -65188.67956386 eV  (n_scf = 13, accepted)

The routes to the ground state at that U, polymorph S24. Each is named for its start, which the run is free to leave. The fillings tried have the nominal charge's count of electrons, or one within an electron of it. Where none of them beat the state that the search began with, an element's lowest filling is that state's
route                          E (eV)        gap (eV)  moments (μB)
lowest of all                  -65188.67956  1.81      Pd +0.00,+0.00,-0.00,+0.00
each element's lowest filling  -65188.67956  1.81      Pd -0.00,+0.00,-0.00,-0.00
Our code's search              -65188.67956  1.81      Pd +0.00,+0.00,+0.00,+0.00
U-ramping                      -65188.67956  1.81      Pd +0.00,+0.00,-0.00,+0.00

Starting structure, polymorph S3, as r²SCAN+rVV10 relaxed it
atoms  volume (Å³ an atom)
36     16.680

Our DFT code, linear response in r²SCAN+U, polymorph S3, in a first state, with U in = Pd 4.0 eV, cell repeated 2×1×1
Crystal: 72 atoms, lattice volume = 1200.984 Å³
Pd (atom 32 and its equivalents): n₀ = 8.8321, χ₀ = -0.1566 eV⁻¹, χ = -0.0953 eV⁻¹, U = 4.107 eV
Pd (atom 33 and its equivalents): n₀ = 8.8502, χ₀ = -0.1584 eV⁻¹, χ = -0.0955 eV⁻¹, U = 4.166 eV
Pd (atom 34 and its equivalents): n₀ = 8.7713, χ₀ = -0.1567 eV⁻¹, χ = -0.0939 eV⁻¹, U = 4.268 eV
Pd (atom 35 and its equivalents): n₀ = 8.7719, χ₀ = -0.1579 eV⁻¹, χ = -0.0946 eV⁻¹, U = 4.242 eV

U by element, polymorph S3. The U used comes from the state before the last search, as the mean over that element's sites, and the last column is how far it moves when recalculated in that search's lowest state
element  U used (eV)  from             change (eV)
Pd       4.2          linear response  no usable value

Occupation-matrix control in r²SCAN+U, polymorph S3, Pd with 8 electrons: 12 of 12 starts converged, and the lowest 12 end within 1 meV an ion of each other
above lowest (eV an ion)  gap (eV)  moments (μB)
0.0000                    1.72      Pd |m| 0.00 to 0.00

Our DFT code, U-ramping in r²SCAN+U, polymorph S3 (some columns)
ramp step   1: up U = 0.0000 eV  F+E_penalty+E_count = -65194.42834026 eV  (n_scf = 23, accepted)
ramp step   2: up U = 0.2500 eV  F+E_penalty+E_count = -65194.07457448 eV  (n_scf = 12, accepted)
ramp step   3: up U = 0.5000 eV  F+E_penalty+E_count = -65193.72360369 eV  (n_scf = 12, accepted)
ramp step   4: up U = 1.0000 eV  F+E_penalty+E_count = -65193.02964779 eV  (n_scf = 14, accepted)
ramp step   5: up U = 1.5000 eV  F+E_penalty+E_count = -65192.34571365 eV  (n_scf = 13, accepted)
ramp step   6: up U = 2.2500 eV  F+E_penalty+E_count = -65191.33709247 eV  (n_scf = 14, accepted)
ramp step   7: up U = 3.0000 eV  F+E_penalty+E_count = -65190.34734580 eV  (n_scf = 14, accepted)
ramp step   8: up U = 3.7500 eV  F+E_penalty+E_count = -65189.37461563 eV  (n_scf = 13, accepted)
ramp step   9: up U = 4.2000 eV  F+E_penalty+E_count = -65188.79845929 eV  (n_scf = 12, accepted)

The routes to the ground state at that U, polymorph S3. Each is named for its start, which the run is free to leave. The fillings tried have the nominal charge's count of electrons, or one within an electron of it. Where none of them beat the state that the search began with, an element's lowest filling is that state's
route                          E (eV)        gap (eV)  moments (μB)
lowest of all                  -65188.79846  1.717     Pd -0.00,-0.00,-0.00,-0.00
each element's lowest filling  -65188.79845  1.717     Pd -0.00,-0.00,+0.00,-0.00
Our code's search              -65188.79846  1.717     Pd +0.00,+0.00,+0.00,+0.00
U-ramping                      -65188.79846  1.717     Pd -0.00,-0.00,-0.00,-0.00

Starting structure, polymorph S32, as r²SCAN+rVV10 relaxed it
atoms  volume (Å³ an atom)
36     17.828

Our DFT code, linear response in r²SCAN+U, polymorph S32, in a first state, with U in = Pd 4.0 eV, cell repeated 2×1×1
Crystal: 72 atoms, lattice volume = 1283.589 Å³
Pd (atom 32 and its equivalents): n₀ = 8.8320, χ₀ = -0.1580 eV⁻¹, χ = -0.0960 eV⁻¹, U = 4.095 eV
Pd (atom 33 and its equivalents): n₀ = 8.8415, χ₀ = -0.1581 eV⁻¹, χ = -0.0958 eV⁻¹, U = 4.119 eV
Pd (atom 34 and its equivalents): n₀ = 8.7494, χ₀ = -0.1552 eV⁻¹, χ = -0.0940 eV⁻¹, U = 4.196 eV
Pd (atom 35 and its equivalents): n₀ = 8.7456, χ₀ = -0.1558 eV⁻¹, χ = -0.0939 eV⁻¹, U = 4.227 eV

U by element, polymorph S32. The U used comes from the state before the last search, as the mean over that element's sites, and the last column is how far it moves when recalculated in that search's lowest state
element  U used (eV)  from             change (eV)
Pd       4.16         linear response  no usable value

Occupation-matrix control in r²SCAN+U, polymorph S32, Pd with 8 electrons: 12 of 12 starts converged, and the lowest 12 end within 1 meV an ion of each other
above lowest (eV an ion)  gap (eV)  moments (μB)
0.0000                    1.83      Pd |m| 0.00 to 0.00

Our DFT code, U-ramping in r²SCAN+U, polymorph S32 (some columns)
ramp step   1: up U = 0.0000 eV  F+E_penalty+E_count = -65194.23450444 eV  (n_scf = 24, accepted)
ramp step   2: up U = 0.2500 eV  F+E_penalty+E_count = -65193.87767848 eV  (n_scf = 13, accepted)
ramp step   3: up U = 0.5000 eV  F+E_penalty+E_count = -65193.52383523 eV  (n_scf = 13, accepted)
ramp step   4: up U = 1.0000 eV  F+E_penalty+E_count = -65192.82466960 eV  (n_scf = 14, accepted)
ramp step   5: up U = 1.5000 eV  F+E_penalty+E_count = -65192.13619091 eV  (n_scf = 14, accepted)
ramp step   6: up U = 2.2500 eV  F+E_penalty+E_count = -65191.12187274 eV  (n_scf = 14, accepted)
ramp step   7: up U = 3.0000 eV  F+E_penalty+E_count = -65190.12760570 eV  (n_scf = 14, accepted)
ramp step   8: up U = 3.7500 eV  F+E_penalty+E_count = -65189.15136003 eV  (n_scf = 14, accepted)
ramp step   9: up U = 4.1600 eV  F+E_penalty+E_count = -65188.62465002 eV  (n_scf = 13, accepted)

The routes to the ground state at that U, polymorph S32. Each is named for its start, which the run is free to leave. The fillings tried have the nominal charge's count of electrons, or one within an electron of it. Where none of them beat the state that the search began with, an element's lowest filling is that state's
route                          E (eV)        gap (eV)  moments (μB)
lowest of all                  -65188.62465  1.83      Pd -0.00,-0.00,+0.00,-0.00
each element's lowest filling  -65188.62465  1.83      Pd +0.00,+0.00,+0.00,+0.00
Our code's search              -65188.62465  1.83      Pd +0.00,+0.00,+0.00,+0.00
U-ramping                      -65188.62465  1.83      Pd -0.00,-0.00,+0.00,-0.00

Starting structure, polymorph S4, as r²SCAN+rVV10 relaxed it
atoms  volume (Å³ an atom)
36     16.772

Our DFT code, linear response in r²SCAN+U, polymorph S4, in a first state, with U in = Pd 4.0 eV, cell repeated 2×1×1
Crystal: 72 atoms, lattice volume = 1207.562 Å³
Pd (atom 32 and its equivalents): n₀ = 8.8374, χ₀ = -0.1578 eV⁻¹, χ = -0.0956 eV⁻¹, U = 4.126 eV
Pd (atom 33 and its equivalents): n₀ = 8.8436, χ₀ = -0.1577 eV⁻¹, χ = -0.0954 eV⁻¹, U = 4.141 eV
Pd (atom 34 and its equivalents): n₀ = 8.7695, χ₀ = -0.1565 eV⁻¹, χ = -0.0939 eV⁻¹, U = 4.259 eV
Pd (atom 35 and its equivalents): n₀ = 8.7725, χ₀ = -0.1573 eV⁻¹, χ = -0.0943 eV⁻¹, U = 4.253 eV

U by element, polymorph S4. The U used comes from the state before the last search, as the mean over that element's sites, and the last column is how far it moves when recalculated in that search's lowest state
element  U used (eV)  from             change (eV)
Pd       4.19         linear response  no usable value

Occupation-matrix control in r²SCAN+U, polymorph S4, Pd with 8 electrons: 12 of 12 starts converged, and the lowest 12 end within 1 meV an ion of each other
above lowest (eV an ion)  gap (eV)  moments (μB)
0.0000                    1.80      Pd |m| 0.00 to 0.00

Our DFT code, U-ramping in r²SCAN+U, polymorph S4 (some columns)
ramp step   1: up U = 0.0000 eV  F+E_penalty+E_count = -65194.42458512 eV  (n_scf = 24, accepted)
ramp step   2: up U = 0.2500 eV  F+E_penalty+E_count = -65194.07096987 eV  (n_scf = 12, accepted)
ramp step   3: up U = 0.5000 eV  F+E_penalty+E_count = -65193.72016090 eV  (n_scf = 12, accepted)
ramp step   4: up U = 1.0000 eV  F+E_penalty+E_count = -65193.02655838 eV  (n_scf = 14, accepted)
ramp step   5: up U = 1.5000 eV  F+E_penalty+E_count = -65192.34301061 eV  (n_scf = 13, accepted)
ramp step   6: up U = 2.2500 eV  F+E_penalty+E_count = -65191.33501483 eV  (n_scf = 14, accepted)
ramp step   7: up U = 3.0000 eV  F+E_penalty+E_count = -65190.34592990 eV  (n_scf = 14, accepted)
ramp step   8: up U = 3.7500 eV  F+E_penalty+E_count = -65189.37388067 eV  (n_scf = 14, accepted)
ramp step   9: up U = 4.1900 eV  F+E_penalty+E_count = -65188.81087296 eV  (n_scf = 12, accepted)

The routes to the ground state at that U, polymorph S4. Each is named for its start, which the run is free to leave. The fillings tried have the nominal charge's count of electrons, or one within an electron of it. Where none of them beat the state that the search began with, an element's lowest filling is that state's
route                          E (eV)        gap (eV)  moments (μB)
lowest of all                  -65188.81087  1.803     Pd +0.00,-0.00,-0.00,-0.00
each element's lowest filling  -65188.81087  1.803     Pd +0.00,+0.00,+0.00,+0.00
Our code's search              -65188.81087  1.803     Pd +0.00,+0.00,+0.00,+0.00
U-ramping                      -65188.81087  1.803     Pd +0.00,-0.00,-0.00,-0.00

Starting structure, polymorph S5, as r²SCAN+rVV10 relaxed it
atoms  volume (Å³ an atom)
36     17.047

Our DFT code, linear response in r²SCAN+U, polymorph S5, in a first state, with U in = Pd 4.0 eV, cell repeated 2×1×1
Crystal: 72 atoms, lattice volume = 1227.390 Å³
Pd (atom 32 and its equivalents): n₀ = 8.8469, χ₀ = -0.1569 eV⁻¹, χ = -0.0951 eV⁻¹, U = 4.140 eV
Pd (atom 34 and its equivalents): n₀ = 8.7647, χ₀ = -0.1556 eV⁻¹, χ = -0.0939 eV⁻¹, U = 4.221 eV

U by element, polymorph S5. The U used comes from the state before the last search, as the mean over that element's sites, and the last column is how far it moves when recalculated in that search's lowest state
element  U used (eV)  from             change (eV)
Pd       4.18         linear response  no usable value

Occupation-matrix control in r²SCAN+U, polymorph S5, Pd with 8 electrons: 12 of 12 starts converged, and the lowest 12 end within 1 meV an ion of each other
above lowest (eV an ion)  gap (eV)  moments (μB)
0.0000                    1.78      Pd |m| 0.00 to 0.00

Our DFT code, U-ramping in r²SCAN+U, polymorph S5 (some columns)
ramp step   1: up U = 0.0000 eV  F+E_penalty+E_count = -65194.43612947 eV  (n_scf = 23, accepted)
ramp step   2: up U = 0.2500 eV  F+E_penalty+E_count = -65194.08324956 eV  (n_scf = 12, accepted)
ramp step   3: up U = 0.5000 eV  F+E_penalty+E_count = -65193.73311738 eV  (n_scf = 12, accepted)
ramp step   4: up U = 1.0000 eV  F+E_penalty+E_count = -65193.04070527 eV  (n_scf = 13, accepted)
ramp step   5: up U = 1.5000 eV  F+E_penalty+E_count = -65192.35815109 eV  (n_scf = 13, accepted)
ramp step   6: up U = 2.2500 eV  F+E_penalty+E_count = -65191.35132860 eV  (n_scf = 13, accepted)
ramp step   7: up U = 3.0000 eV  F+E_penalty+E_count = -65190.36310074 eV  (n_scf = 13, accepted)
ramp step   8: up U = 3.7500 eV  F+E_penalty+E_count = -65189.39165515 eV  (n_scf = 13, accepted)
ramp step   9: up U = 4.1800 eV  F+E_penalty+E_count = -65188.84163907 eV  (n_scf = 12, accepted)

The routes to the ground state at that U, polymorph S5. Each is named for its start, which the run is free to leave. The fillings tried have the nominal charge's count of electrons, or one within an electron of it. Where none of them beat the state that the search began with, an element's lowest filling is that state's
route                          E (eV)        gap (eV)  moments (μB)
lowest of all                  -65188.84164  1.781     Pd +0.00,+0.00,+0.00,+0.00
each element's lowest filling  -65188.84164  1.781     Pd +0.00,+0.00,+0.00,+0.00
Our code's search              -65188.84164  1.781     Pd +0.00,+0.00,+0.00,+0.00
U-ramping                      -65188.84164  1.781     Pd +0.00,+0.00,+0.00,+0.00

Starting structure, polymorph S6, as r²SCAN+rVV10 relaxed it
atoms  volume (Å³ an atom)
36     16.872

Our DFT code, linear response in r²SCAN+U, polymorph S6, in a first state, with U in = Pd 4.0 eV, cell repeated 2×1×1
Crystal: 72 atoms, lattice volume = 1214.816 Å³
Pd (atom 32 and its equivalents): n₀ = 8.8337, χ₀ = -0.1557 eV⁻¹, χ = -0.0950 eV⁻¹, U = 4.110 eV
Pd (atom 33 and its equivalents): n₀ = 8.8565, χ₀ = -0.1572 eV⁻¹, χ = -0.0949 eV⁻¹, U = 4.179 eV
Pd (atom 34 and its equivalents): n₀ = 8.7612, χ₀ = -0.1543 eV⁻¹, χ = -0.0935 eV⁻¹, U = 4.215 eV
Pd (atom 35 and its equivalents): n₀ = 8.7683, χ₀ = -0.1566 eV⁻¹, χ = -0.0940 eV⁻¹, U = 4.252 eV

U by element, polymorph S6. The U used comes from the state before the last search, as the mean over that element's sites, and the last column is how far it moves when recalculated in that search's lowest state
element  U used (eV)  from             change (eV)
Pd       4.19         linear response  no usable value

Occupation-matrix control in r²SCAN+U, polymorph S6, Pd with 8 electrons: 12 of 12 starts converged, and the lowest 12 end within 1 meV an ion of each other
above lowest (eV an ion)  gap (eV)  moments (μB)
0.0000                    1.65      Pd |m| 0.00 to 0.00

Our DFT code, U-ramping in r²SCAN+U, polymorph S6 (some columns)
ramp step   1: up U = 0.0000 eV  F+E_penalty+E_count = -65194.41672993 eV  (n_scf = 25, accepted)
ramp step   2: up U = 0.2500 eV  F+E_penalty+E_count = -65194.06322534 eV  (n_scf = 12, accepted)
ramp step   3: up U = 0.5000 eV  F+E_penalty+E_count = -65193.71249856 eV  (n_scf = 12, accepted)
ramp step   4: up U = 1.0000 eV  F+E_penalty+E_count = -65193.01898500 eV  (n_scf = 13, accepted)
ramp step   5: up U = 1.5000 eV  F+E_penalty+E_count = -65192.33544088 eV  (n_scf = 13, accepted)
ramp step   6: up U = 2.2500 eV  F+E_penalty+E_count = -65191.32732567 eV  (n_scf = 14, accepted)
ramp step   7: up U = 3.0000 eV  F+E_penalty+E_count = -65190.33801131 eV  (n_scf = 14, accepted)
ramp step   8: up U = 3.7500 eV  F+E_penalty+E_count = -65189.36565883 eV  (n_scf = 14, accepted)
ramp step   9: up U = 4.1900 eV  F+E_penalty+E_count = -65188.80245046 eV  (n_scf = 12, accepted)

The routes to the ground state at that U, polymorph S6. Each is named for its start, which the run is free to leave. The fillings tried have the nominal charge's count of electrons, or one within an electron of it. Where none of them beat the state that the search began with, an element's lowest filling is that state's
route                          E (eV)        gap (eV)  moments (μB)
lowest of all                  -65188.80245  1.648     Pd +0.00,+0.00,+0.00,-0.00
each element's lowest filling  -65188.80245  1.648     Pd +0.00,+0.00,+0.00,+0.00
Our code's search              -65188.80245  1.648     Pd +0.00,+0.00,+0.00,+0.00
U-ramping                      -65188.80245  1.648     Pd +0.00,+0.00,+0.00,-0.00

Starting structure, polymorph S7, as r²SCAN+rVV10 relaxed it
atoms  volume (Å³ an atom)
36     16.817

Our DFT code, linear response in r²SCAN+U, polymorph S7, in a first state, with U in = Pd 4.0 eV, cell repeated 2×1×1
Crystal: 72 atoms, lattice volume = 1210.837 Å³
Pd (atom 32 and its equivalents): n₀ = 8.8448, χ₀ = -0.1590 eV⁻¹, χ = -0.0959 eV⁻¹, U = 4.142 eV
Pd (atom 34 and its equivalents): n₀ = 8.7700, χ₀ = -0.1576 eV⁻¹, χ = -0.0945 eV⁻¹, U = 4.237 eV

U by element, polymorph S7. The U used comes from the state before the last search, as the mean over that element's sites, and the last column is how far it moves when recalculated in that search's lowest state
element  U used (eV)  from             change (eV)
Pd       4.19         linear response  no usable value

Occupation-matrix control in r²SCAN+U, polymorph S7, Pd with 8 electrons: 12 of 12 starts converged, and the lowest 12 end within 1 meV an ion of each other
above lowest (eV an ion)  gap (eV)  moments (μB)
0.0000                    1.81      Pd |m| 0.00 to 0.00

Our DFT code, U-ramping in r²SCAN+U, polymorph S7 (some columns)
ramp step   1: up U = 0.0000 eV  F+E_penalty+E_count = -65194.39247470 eV  (n_scf = 23, accepted)
ramp step   2: up U = 0.2500 eV  F+E_penalty+E_count = -65194.03927295 eV  (n_scf = 12, accepted)
ramp step   3: up U = 0.5000 eV  F+E_penalty+E_count = -65193.68883482 eV  (n_scf = 12, accepted)
ramp step   4: up U = 1.0000 eV  F+E_penalty+E_count = -65192.99585328 eV  (n_scf = 13, accepted)
ramp step   5: up U = 1.5000 eV  F+E_penalty+E_count = -65192.31277859 eV  (n_scf = 13, accepted)
ramp step   6: up U = 2.2500 eV  F+E_penalty+E_count = -65191.30524984 eV  (n_scf = 13, accepted)
ramp step   7: up U = 3.0000 eV  F+E_penalty+E_count = -65190.31638617 eV  (n_scf = 13, accepted)
ramp step   8: up U = 3.7500 eV  F+E_penalty+E_count = -65189.34435855 eV  (n_scf = 13, accepted)
ramp step   9: up U = 4.1900 eV  F+E_penalty+E_count = -65188.78128681 eV  (n_scf = 12, accepted)

The routes to the ground state at that U, polymorph S7. Each is named for its start, which the run is free to leave. The fillings tried have the nominal charge's count of electrons, or one within an electron of it. Where none of them beat the state that the search began with, an element's lowest filling is that state's
route                          E (eV)        gap (eV)  moments (μB)
lowest of all                  -65188.78129  1.813     Pd -0.00,-0.00,-0.00,-0.00
each element's lowest filling  -65188.78129  1.813     Pd +0.00,+0.00,+0.00,+0.00
Our code's search              -65188.78129  1.813     Pd +0.00,+0.00,+0.00,+0.00
U-ramping                      -65188.78129  1.813     Pd -0.00,-0.00,-0.00,-0.00

Starting structure, polymorph S8, as r²SCAN+rVV10 relaxed it
atoms  volume (Å³ an atom)
36     16.744

Our DFT code, linear response in r²SCAN+U, polymorph S8, in a first state, with U in = Pd 4.0 eV, cell repeated 2×1×1
Crystal: 72 atoms, lattice volume = 1205.536 Å³
Pd (atom 32 and its equivalents): n₀ = 8.8405, χ₀ = -0.1565 eV⁻¹, χ = -0.0952 eV⁻¹, U = 4.121 eV
Pd (atom 33 and its equivalents): n₀ = 8.8457, χ₀ = -0.1566 eV⁻¹, χ = -0.0951 eV⁻¹, U = 4.139 eV
Pd (atom 34 and its equivalents): n₀ = 8.7639, χ₀ = -0.1548 eV⁻¹, χ = -0.0935 eV⁻¹, U = 4.235 eV
Pd (atom 35 and its equivalents): n₀ = 8.7692, χ₀ = -0.1566 eV⁻¹, χ = -0.0940 eV⁻¹, U = 4.248 eV

U by element, polymorph S8. The U used comes from the state before the last search, as the mean over that element's sites, and the last column is how far it moves when recalculated in that search's lowest state
element  U used (eV)  from             change (eV)
Pd       4.19         linear response  no usable value

Occupation-matrix control in r²SCAN+U, polymorph S8, Pd with 8 electrons: 12 of 12 starts converged, and the lowest 12 end within 1 meV an ion of each other
above lowest (eV an ion)  gap (eV)  moments (μB)
0.0000                    1.81      Pd |m| 0.00 to 0.00

Our DFT code, U-ramping in r²SCAN+U, polymorph S8 (some columns)
ramp step   1: up U = 0.0000 eV  F+E_penalty+E_count = -65194.33743590 eV  (n_scf = 24, accepted)
ramp step   2: up U = 0.2500 eV  F+E_penalty+E_count = -65193.98427461 eV  (n_scf = 12, accepted)
ramp step   3: up U = 0.5000 eV  F+E_penalty+E_count = -65193.63388234 eV  (n_scf = 12, accepted)
ramp step   4: up U = 1.0000 eV  F+E_penalty+E_count = -65192.94101387 eV  (n_scf = 14, accepted)
ramp step   5: up U = 1.5000 eV  F+E_penalty+E_count = -65192.25808645 eV  (n_scf = 14, accepted)
ramp step   6: up U = 2.2500 eV  F+E_penalty+E_count = -65191.25085094 eV  (n_scf = 14, accepted)
ramp step   7: up U = 3.0000 eV  F+E_penalty+E_count = -65190.26237044 eV  (n_scf = 14, accepted)
ramp step   8: up U = 3.7500 eV  F+E_penalty+E_count = -65189.29081316 eV  (n_scf = 14, accepted)
ramp step   9: up U = 4.1900 eV  F+E_penalty+E_count = -65188.72805542 eV  (n_scf = 12, accepted)

The routes to the ground state at that U, polymorph S8. Each is named for its start, which the run is free to leave. The fillings tried have the nominal charge's count of electrons, or one within an electron of it. Where none of them beat the state that the search began with, an element's lowest filling is that state's
route                          E (eV)        gap (eV)  moments (μB)
lowest of all                  -65188.72806  1.812     Pd -0.00,+0.00,-0.00,-0.00
each element's lowest filling  -65188.72805  1.812     Pd -0.00,-0.00,-0.00,-0.00
Our code's search              -65188.72806  1.812     Pd +0.00,+0.00,+0.00,+0.00
U-ramping                      -65188.72806  1.812     Pd -0.00,+0.00,-0.00,-0.00

Starting structure, polymorph S9, as r²SCAN+rVV10 relaxed it
atoms  volume (Å³ an atom)
36     16.876

Our DFT code, linear response in r²SCAN+U, polymorph S9, in a first state, with U in = Pd 4.0 eV, cell repeated 2×1×1
Crystal: 72 atoms, lattice volume = 1215.087 Å³
Pd (atom 32 and its equivalents): n₀ = 8.8379, χ₀ = -0.1564 eV⁻¹, χ = -0.0952 eV⁻¹, U = 4.116 eV
Pd (atom 33 and its equivalents): n₀ = 8.8427, χ₀ = -0.1575 eV⁻¹, χ = -0.0954 eV⁻¹, U = 4.134 eV
Pd (atom 34 and its equivalents): n₀ = 8.7691, χ₀ = -0.1559 eV⁻¹, χ = -0.0937 eV⁻¹, U = 4.263 eV
Pd (atom 35 and its equivalents): n₀ = 8.7748, χ₀ = -0.1572 eV⁻¹, χ = -0.0940 eV⁻¹, U = 4.278 eV

U by element, polymorph S9. The U used comes from the state before the last search, as the mean over that element's sites, and the last column is how far it moves when recalculated in that search's lowest state
element  U used (eV)  from             change (eV)
Pd       4.2          linear response  no usable value

Occupation-matrix control in r²SCAN+U, polymorph S9, Pd with 8 electrons: 12 of 12 starts converged, and the lowest 12 end within 1 meV an ion of each other
above lowest (eV an ion)  gap (eV)  moments (μB)
0.0000                    1.57      Pd |m| 0.00 to 0.00

Our DFT code, U-ramping in r²SCAN+U, polymorph S9 (some columns)
ramp step   1: up U = 0.0000 eV  F+E_penalty+E_count = -65194.34918745 eV  (n_scf = 23, accepted)
ramp step   2: up U = 0.2500 eV  F+E_penalty+E_count = -65193.99416882 eV  (n_scf = 12, accepted)
ramp step   3: up U = 0.5000 eV  F+E_penalty+E_count = -65193.64196120 eV  (n_scf = 12, accepted)
ramp step   4: up U = 1.0000 eV  F+E_penalty+E_count = -65192.94558377 eV  (n_scf = 13, accepted)
ramp step   5: up U = 1.5000 eV  F+E_penalty+E_count = -65192.25930251 eV  (n_scf = 13, accepted)
ramp step   6: up U = 2.2500 eV  F+E_penalty+E_count = -65191.24730776 eV  (n_scf = 14, accepted)
ramp step   7: up U = 3.0000 eV  F+E_penalty+E_count = -65190.25436732 eV  (n_scf = 14, accepted)
ramp step   8: up U = 3.7500 eV  F+E_penalty+E_count = -65189.27862006 eV  (n_scf = 13, accepted)
ramp step   9: up U = 4.2000 eV  F+E_penalty+E_count = -65188.70073501 eV  (n_scf = 12, accepted)

The routes to the ground state at that U, polymorph S9. Each is named for its start, which the run is free to leave. The fillings tried have the nominal charge's count of electrons, or one within an electron of it. Where none of them beat the state that the search began with, an element's lowest filling is that state's
route                          E (eV)        gap (eV)  moments (μB)
lowest of all                  -65188.70074  1.573     Pd +0.00,-0.00,+0.00,+0.00
each element's lowest filling  -65188.70073  1.573     Pd +0.00,+0.00,+0.00,+0.00
Our code's search              -65188.70073  1.573     Pd +0.00,+0.00,+0.00,+0.00
U-ramping                      -65188.70074  1.573     Pd +0.00,-0.00,+0.00,+0.00
